# Phonons of CaCrF5 in DFT: Ca3Cr2Ga2O3F18

Calculated with VASP (r²SCAN+rVV10) and phonopy.

## The displacements

| Run | Atom | Displacement (Å) | Energy above the undisplaced cell (meV) | Restoring force over displacement (eV/Å²) | Electronic steps |
| --- | --- | --- | --- | --- | --- |
| 1 | F 1 | 0.0064 −0.0130 −0.0138 | 3.96 | 2.195 | 21 |
| 2 | F 1 | 0.0084 0.0181 0.0000 | 4.48 | 5.756 | 21 |
| 3 | F 1 | 0.0105 −0.0117 0.0124 | 5.67 | 10.997 | 21 |
| 4 | F 6 | 0.0064 −0.0130 −0.0138 | 3.90 | 2.165 | 21 |
| 5 | F 6 | 0.0084 0.0181 0.0000 | 4.14 | 3.984 | 21 |
| 6 | F 6 | 0.0105 −0.0117 0.0124 | 6.03 | 12.699 | 21 |
| 7 | F 21 | 0.0064 −0.0130 −0.0138 | 6.08 | 14.287 | 21 |
| 8 | F 21 | 0.0084 0.0181 0.0000 | 4.90 | 5.919 | 21 |
| 9 | F 21 | 0.0105 −0.0117 0.0124 | 4.40 | 5.867 | 21 |
| 10 | F 31 | 0.0064 −0.0130 −0.0138 | 4.91 | 6.696 | 21 |
| 11 | F 31 | 0.0084 0.0181 0.0000 | 6.23 | 13.813 | 21 |
| 12 | F 31 | 0.0105 −0.0117 0.0124 | 5.02 | 7.767 | 21 |
| 13 | F 36 | 0.0064 −0.0130 −0.0138 | 5.90 | 12.733 | 21 |
| 14 | F 36 | 0.0084 0.0181 0.0000 | 5.59 | 11.021 | 21 |
| 15 | F 36 | 0.0105 −0.0117 0.0124 | 4.85 | 6.910 | 21 |
| 16 | Ca 51 | 0.0064 −0.0130 −0.0138 | 5.17 | 8.087 | 21 |
| 17 | Ca 51 | 0.0084 0.0181 0.0000 | 4.97 | 8.505 | 21 |
| 18 | Ca 51 | 0.0105 −0.0117 0.0124 | 5.50 | 9.872 | 21 |
| 19 | Cr 61 | 0.0064 −0.0130 −0.0138 | 9.11 | 28.499 | 21 |
| 20 | Cr 61 | 0.0084 0.0181 0.0000 | 9.21 | 29.095 | 21 |
| 21 | Cr 61 | 0.0105 −0.0117 0.0124 | 9.78 | 31.588 | 21 |
| 22 | Cr 66 | 0.0064 −0.0130 −0.0138 | 8.45 | 25.443 | 21 |
| 23 | Cr 66 | 0.0084 0.0181 0.0000 | 9.75 | 31.428 | 21 |
| 24 | Cr 66 | 0.0105 −0.0117 0.0124 | 9.66 | 31.081 | 21 |
| 25 | F 1 | −0.0064 0.0130 0.0138 | 3.78 | 2.220 | 21 |
| 26 | F 1 | −0.0084 −0.0181 −0.0000 | 4.65 | 5.612 | 21 |
| 27 | F 1 | −0.0105 0.0117 −0.0124 | 5.54 | 10.685 | 21 |
| 28 | F 6 | −0.0064 0.0130 0.0138 | 3.81 | 2.150 | 21 |
| 29 | F 6 | −0.0084 −0.0181 −0.0000 | 4.31 | 4.108 | 21 |
| 30 | F 6 | −0.0105 0.0117 −0.0124 | 5.99 | 13.109 | 21 |
| 31 | F 21 | −0.0064 0.0130 0.0138 | 6.40 | 13.787 | 21 |
| 32 | F 21 | −0.0084 −0.0181 −0.0000 | 4.27 | 5.726 | 21 |
| 33 | F 21 | −0.0105 0.0117 −0.0124 | 4.79 | 5.855 | 21 |
| 34 | F 31 | −0.0064 0.0130 0.0138 | 4.66 | 6.798 | 21 |
| 35 | F 31 | −0.0084 −0.0181 −0.0000 | 6.37 | 14.886 | 21 |
| 36 | F 31 | −0.0105 0.0117 −0.0124 | 4.95 | 7.806 | 21 |
| 37 | F 36 | −0.0064 0.0130 0.0138 | 6.00 | 12.507 | 21 |
| 38 | F 36 | −0.0084 −0.0181 −0.0000 | 5.81 | 11.693 | 21 |
| 39 | F 36 | −0.0105 0.0117 −0.0124 | 4.74 | 6.731 | 21 |
| 40 | Ca 51 | −0.0064 0.0130 0.0138 | 4.93 | 8.189 | 21 |
| 41 | Ca 51 | −0.0084 −0.0181 −0.0000 | 5.28 | 8.504 | 21 |
| 42 | Ca 51 | −0.0105 0.0117 −0.0124 | 5.32 | 10.015 | 21 |
| 43 | Cr 61 | −0.0064 0.0130 0.0138 | 9.17 | 28.535 | 21 |
| 44 | Cr 61 | −0.0084 −0.0181 −0.0000 | 9.28 | 29.053 | 21 |
| 45 | Cr 61 | −0.0105 0.0117 −0.0124 | 9.78 | 31.678 | 21 |
| 46 | Cr 66 | −0.0064 0.0130 0.0138 | 8.55 | 25.303 | 21 |
| 47 | Cr 66 | −0.0084 −0.0181 −0.0000 | 9.71 | 31.475 | 21 |
| 48 | Cr 66 | −0.0105 0.0117 −0.0124 | 9.66 | 31.044 | 21 |

Beyond their steps' own cost, the displaced supercells lie about 3.4 meV above the undisplaced one, or 0.049 meV/atom. The energies that are counted from it include that offset.

## The run that the report quotes

```
DAV:  15    -0.674804862878E+03   -0.39279E-02   -0.93185E-03 23008   0.506E-01    0.224E-01
DAV:  16    -0.674805330304E+03   -0.46743E-03   -0.38950E-03 22440   0.390E-01    0.647E-02
DAV:  17    -0.674805445889E+03   -0.11558E-03   -0.59285E-04 23552   0.119E-01    0.500E-02
DAV:  18    -0.674805397163E+03    0.48726E-04   -0.15200E-04 21792   0.802E-02    0.224E-02
DAV:  19    -0.674805385384E+03    0.11779E-04   -0.46923E-05 17048   0.560E-02    0.141E-02
DAV:  20    -0.674805389759E+03   -0.43744E-05   -0.70739E-06 10368   0.221E-02    0.487E-03
DAV:  21    -0.674805389743E+03    0.15862E-07   -0.27257E-06  9840   0.156E-02
   1 F= -.67480539E+03 E0= -.67480539E+03  d E =-.242994E-28  mag=    29.9999
```

```
  FREE ENERGIE OF THE ION-ELECTRON SYSTEM (eV)
  ---------------------------------------------------
  free  energy   TOTEN  =      -674.80538974 eV

  energy  without entropy=     -674.80538974  energy(sigma->0) =     -674.80538974
 POSITION                                       TOTAL-FORCE (eV/Angst)
 -----------------------------------------------------------------------------------
      5.67766     -0.17731      2.58562         0.009277      0.003812      0.002528
     10.14243     -3.38987      2.58853        -0.002474      0.003750      0.000616
      8.83552     -0.17731     -4.20925        -0.013072     -0.001494      0.000127
      5.67766     -6.60243      2.58562        -0.000405      0.005166      0.001632
      4.37075     -3.38987     -4.21216         0.090450      0.052177      0.037928
      1.67295     -0.17731      0.81763        -0.006046      0.002330     -0.006895
      6.13772     -3.38987      0.82054         0.006481      0.006660      0.003730
     10.60249     -6.60243      0.82345         0.010834      0.003959      0.007014
      6.13772      3.03525      0.82054        -0.004288      0.006615      0.000941
     10.60249     -0.17731      0.82345        -0.005653      0.006168     -0.003092
      7.71665      3.38987     -2.57689        -0.011964     -0.011037     -0.002597
      4.55879     -3.03525      4.21798        -0.001522     -0.005957     -0.002042
      3.25188      0.17731     -2.57980         0.010403     -0.006228     -0.000277
      7.71665     -3.03525     -2.57689         0.096323      0.041508      0.038174
      9.02356      0.17731      4.22089         0.000524     -0.004744     -0.000740
      7.25659     -6.24781     -0.81181         0.009073     -0.007220      0.007014
      2.79182      3.38987     -0.81472         0.004350     -0.004752      0.003607
      7.25659      0.17731     -0.81181        -0.007697     -0.008674     -0.006955
     11.72136     -3.03525     -0.80890        -0.007543     -0.005330     -0.002928
      2.79182     -3.03525     -0.81472        -0.006325     -0.004523      0.000590
      3.67530     -2.71519      1.70163        -0.004385     -0.016951      0.007757
      8.14007     -5.92775      1.70454         0.001032     -0.013943      0.002232
      6.83317     -2.71519     -5.09324         0.026503      0.036822     -0.030293
      8.14007      0.49737      1.70454        -0.000023     -0.015160      0.000128
      6.83317      3.70993     -5.09324        -0.003316     -0.017937      0.001213
      5.25424     -3.70993     -1.69581         0.026831      0.067335     -0.029335
      6.56114     -0.49737      5.10197         0.001950      0.015957      0.000234
      5.25424      2.71519     -1.69581        -0.003602      0.012941      0.004773
      9.71901     -0.49737     -1.69290        -0.002084      0.012436     -0.000706
      6.56114     -6.92249      5.10197         0.000751      0.014575     -0.002483
      9.16570      1.88536     -0.18719        -0.008324     -0.003795      0.007736
      9.16570    -10.96488     -0.18719        -0.007249      0.001463      0.000390
      4.70093     -1.32720     -0.19010        -0.001084      0.009910     -0.003240
      9.16570     -4.53976     -0.18719        -0.005178      0.006714      0.001674
      4.70093      5.09792     -0.19010        -0.008999      0.001554      0.009677
      5.80754     -7.75232     -3.20151         0.003225     -0.012569     -0.004602
      7.11445     -4.53976      3.59627         0.004923      0.002472     -0.004639
      5.80754     -1.32720     -3.20151         0.004018      0.166126      0.008251
      7.11445      1.88536      3.59627         0.001760      0.007299     -0.003126
      5.80754      5.09792     -3.20151         0.000833     -0.001421     -0.003200
      4.22861      1.32720      0.19592         0.010641      0.003458     -0.011924
      8.69338     -1.88536      0.19883         0.004932     -0.005382     -0.008446
      4.22861      7.75232      0.19592         0.003636     -0.010001     -0.000775
      4.22861     -5.09792      0.19592         0.003204     -0.005128      0.000909
      8.69338     -8.31048      0.19883         0.006855      0.000417     -0.006684
      6.27986     -5.09792     -3.58754        -0.000488      0.141332      0.015645
      7.58677     -1.88536      3.21024        -0.003493     -0.002379      0.004667
      6.27986      1.32720     -3.58754        -0.005065     -0.017710      0.004427
      7.58677      4.53976      3.21024        -0.007345     -0.006398      0.005846
      7.58677     -8.31048      3.21024        -0.006331      0.002395      0.005798
      3.67530     -0.29442      1.70163        -0.013048      0.031445      0.024778
      8.14007     -3.50698      1.70454        -0.004418      0.008211      0.001395
      6.83317     -0.29442     -5.09324         0.011168      0.041924     -0.032273
      8.14007      2.91814      1.70454         0.005565      0.010068     -0.002879
      8.14007     -9.93210      1.70454         0.022625      0.006697      0.010356
      5.25424     -6.13070     -1.69581         0.012073      0.024091     -0.032373
      6.56114     -2.91814      5.10197        -0.003736     -0.009124      0.001055
      5.25424      0.29442     -1.69581        -0.012297      0.014087      0.024160
      9.71901     -2.91814     -1.69290         0.023192     -0.010880      0.010002
      5.25424      6.71954     -1.69581         0.006339     -0.007380     -0.003503
      4.46477      3.21256      0.00291         0.012502     -0.014284     -0.026252
      8.92954     -0.00000      0.00582         0.007386      0.006063      0.008474
      0.00000      0.00000      0.00000         0.009914      0.007076      0.006902
      4.46477     -3.21256      0.00291         0.011196     -0.015249     -0.025343
      8.92954     -6.42512      0.00582        -0.018331     -0.006285     -0.004414
      6.05211     -3.19441     -3.39452        -0.285215     -0.560599     -0.007967
      7.35061     -0.00000      3.40325        -0.008078     -0.001448      0.001372
      6.04370      3.21256     -3.39452         0.013143      0.015176     -0.002887
      2.88584     -3.21256      3.40034         0.012499      0.016581     -0.000864
      7.35061     -6.42512      3.40325        -0.007333     -0.002786     -0.000016
 -----------------------------------------------------------------------------------
    total drift:                                0.002823      0.001249      0.004489
```

## Frequencies at the wave vectors that the supercell holds, in THz

(0.400, 0.200, 0.200): 1.26 1.93 2.23 2.68 3.09 3.41 3.59 3.62 4.15 4.56 4.86 5.46 5.72 6.07 6.12 6.62 6.78 6.82 7.05 7.25 7.40 7.54 7.71 7.78 8.56 8.64 9.60 9.76 10.03 10.38 10.71 13.15 14.30 14.75 15.68 16.07 16.25 16.35 17.67 18.05 18.80 19.33

(0.200, −0.400, −0.400): 1.28 2.07 2.63 2.77 3.19 3.42 3.70 3.89 4.25 4.77 5.01 5.23 5.75 6.13 6.36 6.53 6.74 6.96 7.15 7.23 7.44 7.58 7.77 7.91 8.35 8.50 9.58 9.79 9.88 10.70 11.12 12.01 14.07 14.26 15.91 16.02 16.49 16.92 17.63 18.59 18.95 19.32

Further known sources of error: the phonons' missing dipole–dipole term.
